# Searches of neighbouring compositions: ErAs3O9

DFT here is VASP in r²SCAN+rVV10. “The potential” is a learned interatomic potential.

ErAs3O8, as DFT relaxed it:
P1; a 6.454, b 7.056, c 7.063, α 90.3, β 90.4, γ 92.4
Er 0.778 0.255 0.764
Er 0.061 0.747 0.759
As 0.368 0.709 0.300
As 0.406 0.259 0.300
As 0.562 0.747 0.753
As 0.919 0.191 0.266
As 0.857 0.754 0.259
As 0.272 0.253 0.760
O 0.461 0.256 0.921
O 0.101 0.068 0.757
O 0.386 0.739 0.563
O 0.382 0.750 0.920
O 0.853 0.301 0.459
O 0.757 0.981 0.266
O 0.169 0.109 0.278
O 0.728 0.935 0.739
O 0.973 0.730 0.056
O 0.727 0.570 0.745
O 0.113 0.435 0.754
O 0.879 0.292 0.062
O 0.012 0.736 0.444
O 0.266 0.471 0.292
O 0.634 0.617 0.282
O 0.434 0.246 0.561
Er has 8 O at 2.18–2.64 Å; As has 3 or 4 O at 1.63–1.87 Å.

The relaxation of ErAs3O8 on the coarser k-mesh, printed by the script:
step   energy/eV  volume/Å³  force/(eV/Å)  pressure/GPa  cycles
   1  -291.89915     324.79        0.5197         0.949       9
   2  -291.89583    318.337        0.5285         2.169      11
   3  -291.93956    320.698        0.1198         0.386      11
   4  -291.93427    320.593        0.1741        -0.336      11
   5  -291.94063    321.866        0.0922        -0.297      11
   6  -291.94597    321.761        0.0686        -0.071      12
   7  -291.95337    321.375        0.0374         0.017      12

VASP's OSZICAR for ErAs3O8, on the final 4×4×4 k-mesh:
       N       E                     dE             d eps       ncg     rms          rms(c)
DAV:   1    -0.291979881785E+03   -0.29198E+03   -0.49848E+00 15848   0.186E+01    0.289E+00
DAV:   2    -0.292002522816E+03   -0.22641E-01   -0.45741E-01 13544   0.409E+00    0.168E+00
DAV:   3    -0.292001120636E+03    0.14022E-02   -0.80523E-02 17688   0.186E+00    0.382E-01
DAV:   4    -0.292000648355E+03    0.47228E-03   -0.58439E-03 14784   0.692E-01    0.143E-01
DAV:   5    -0.292000677759E+03   -0.29404E-04   -0.15159E-03 16640   0.256E-01    0.386E-02
DAV:   6    -0.292000680181E+03   -0.24226E-05   -0.16357E-04 15325   0.123E-01    0.206E-02
DAV:   7    -0.292000682217E+03   -0.20363E-05   -0.29625E-05 10608   0.437E-02
   1 F= -.29200068E+03 E0= -.29200068E+03  d E =-.104079E-19

ErAs3O6, as DFT relaxed it:
P-1; a 6.032, b 6.303, c 9.380, α 106.6, β 94.1, γ 114.4
Er 2i 0.324 0.678 0.479
As 2i 0.104 0.482 0.802
As 2i 0.476 0.797 0.164
As 2i 0.131 0.073 0.224
O 2i 0.440 0.068 0.636
O 2i 0.805 0.476 0.837
O 2i 0.910 0.424 0.353
O 2i 0.669 0.027 0.883
O 2i 0.357 0.318 0.379
O 2i 0.045 0.843 0.320
Er has 6 O at 2.24–2.32 Å; As has 3 O at 1.74–1.85 Å.

The relaxation of ErAs3O6 on the coarser k-mesh, printed by the script:
step   energy/eV  volume/Å³  force/(eV/Å)  pressure/GPa  cycles
   1   -262.6125    310.173        0.4878         0.646       8
   2   -262.6221    304.005        0.5081         1.116      12
   3   -262.6571    303.311        0.0604         0.205      12
   4   -262.6562    304.582        0.0713        -0.203      11
   5  -262.66129     304.49        0.0119        -0.084      12
   6   -262.6612    303.841         0.025        -0.012      10
   7  -262.66145    303.656        0.0067         0.002      12

VASP's OSZICAR for ErAs3O6, on the final 5×4×3 k-mesh:
       N       E                     dE             d eps       ncg     rms          rms(c)
DAV:   1    -0.262646262646E+03   -0.26265E+03   -0.50044E+00 12148   0.179E+01    0.246E+00
DAV:   2    -0.262663240529E+03   -0.16978E-01   -0.33528E-01  9748   0.404E+00    0.149E+00
DAV:   3    -0.262662438768E+03    0.80176E-03   -0.84559E-02 12052   0.209E+00    0.324E-01
DAV:   4    -0.262662618406E+03   -0.17964E-03   -0.73484E-03 12428   0.819E-01    0.123E-01
DAV:   5    -0.262662644166E+03   -0.25759E-04   -0.15804E-03 12812   0.283E-01    0.457E-02
DAV:   6    -0.262662651031E+03   -0.68657E-05   -0.20783E-04 12292   0.124E-01    0.208E-02
DAV:   7    -0.262662658479E+03   -0.74474E-05   -0.48890E-05  9620   0.511E-02    0.744E-03
DAV:   8    -0.262662658088E+03    0.39052E-06   -0.54455E-06  6212   0.276E-02
   1 F= -.26266266E+03 E0= -.26266266E+03  d E =-.318658E-13

AsO2, as DFT relaxed it:
Pnma; a 8.443, b 5.246, c 7.250, α 90.0, β 90.0, γ 90.0
As 4c 0.767 0.250 0.696
As 4c 0.572 0.250 0.327
O 4c 0.406 0.250 0.444
O 4c 0.750 0.250 0.444
O 8d 0.084 0.996 0.321
As has 3 or 4 O at 1.63–1.83 Å.

The relaxation of AsO2 on the coarser k-mesh, printed by the script:
step   energy/eV  volume/Å³  force/(eV/Å)  pressure/GPa  cycles
   1  -236.99756    337.353        0.1607        -0.885       8
   2  -237.05058    330.641        0.1613        -0.563      10
   3  -237.07892    322.234        0.1058          0.18      11
   4  -237.08024    319.019         0.102         0.133      10
   5  -237.08619    321.101         0.013         0.039      10

VASP's OSZICAR for AsO2, on the final 5×3×3 k-mesh:
       N       E                     dE             d eps       ncg     rms          rms(c)
DAV:   1    -0.237083646745E+03   -0.23708E+03   -0.46012E+00  4275   0.147E+01    0.195E+00
DAV:   2    -0.237095005721E+03   -0.11359E-01   -0.49440E-01  4110   0.370E+00    0.103E+00
DAV:   3    -0.237092975705E+03    0.20300E-02   -0.40992E-02  5265   0.114E+00    0.425E-01
DAV:   4    -0.237092684844E+03    0.29086E-03   -0.36415E-03  5430   0.457E-01    0.942E-02
DAV:   5    -0.237092774182E+03   -0.89339E-04   -0.72589E-04  4215   0.162E-01    0.317E-02
DAV:   6    -0.237092791612E+03   -0.17430E-04   -0.51067E-05  4770   0.432E-02    0.998E-03
DAV:   7    -0.237092791839E+03   -0.22707E-06   -0.82095E-06  2460   0.216E-02
   1 F= -.23709279E+03 E0= -.23709279E+03  d E =-.602132E-11

As2O3, as DFT relaxed it:
Fd-3m (origin choice 1); a 10.919, b 10.919, c 10.919, α 90.0, β 90.0, γ 90.0
As 32e 0.105 0.895 0.105
O 48f 0.677 0.000 0.500
As has 3 O at 1.80 Å.

The relaxation of As2O3 on the coarser k-mesh, printed by the script:
step   energy/eV  volume/Å³  force/(eV/Å)  pressure/GPa  cycles
   1  -208.74249    409.383        0.1335        -1.009       8
   2  -208.80968     401.25        0.1404        -0.938      11
   3  -208.97075    381.268        0.1336        -0.706      13
   4  -209.10892    361.961        0.1315        -0.374      11
   5  -209.20866    343.317        0.1564         0.128      10
   6  -209.25335    325.324         0.165         0.584      10
   7  -209.25692    324.227        0.0404          0.16      11
   8  -209.25746    325.466        0.0095        -0.079      13

VASP's OSZICAR for As2O3, on the final 4×4×4 k-mesh:
       N       E                     dE             d eps       ncg     rms          rms(c)
DAV:   1    -0.209244898301E+03   -0.20924E+03   -0.47182E+00  2208   0.153E+01    0.163E+00
DAV:   2    -0.209262766686E+03   -0.17868E-01   -0.41367E-01  2360   0.382E+00    0.973E-01
DAV:   3    -0.209258732179E+03    0.40345E-02   -0.64587E-02  3104   0.157E+00    0.411E-01
DAV:   4    -0.209257247087E+03    0.14851E-02   -0.47700E-03  2896   0.561E-01    0.198E-01
DAV:   5    -0.209257166486E+03    0.80601E-04   -0.15412E-03  3320   0.254E-01    0.350E-02
DAV:   6    -0.209257166153E+03    0.33273E-06   -0.17478E-04  2456   0.118E-01    0.175E-02
DAV:   7    -0.209257175878E+03   -0.97248E-05   -0.37899E-05  2064   0.279E-02    0.535E-03
DAV:   8    -0.209257175533E+03    0.34503E-06   -0.46645E-06  1304   0.178E-02
   1 F= -.20925718E+03 E0= -.20925718E+03  d E =-.188675E-21

As, as DFT relaxed it:
R-3m; a 3.765, b 3.765, c 10.654, α 90.0, β 90.0, γ 120.0
As 6c 0.667 0.333 0.107
As has 3 neighbours at 2.52 Å.

The relaxation of As on the coarser k-mesh, printed by the script:
step  energy/eV  volume/Å³  force/(eV/Å)  pressure/GPa  cycles
   1  -28.56743     53.835         0.052        -0.866       7
   2  -28.57091     52.757        0.0547        -0.696      10
   3  -28.58161     50.189        0.0184        -0.223      10
   4  -28.59091      47.61         0.087         0.867      10
   5   -28.5982      45.72        0.1138         1.382       9
   6  -28.60443     43.448        0.2173         2.552       9
   7  -28.60321     41.484        0.2515         3.459      10
   8  -28.62033     43.375        0.0871         1.127      10
   9  -28.62284     43.592        0.0135         0.101      10

VASP's OSZICAR for As, on the final 12×11×9 k-mesh:
       N       E                     dE             d eps       ncg     rms          rms(c)
DAV:   1    -0.286180986838E+02   -0.28618E+02   -0.84288E-01 38432   0.865E+00    0.654E-01
DAV:   2    -0.286157243282E+02    0.23744E-02   -0.13935E-02 43520   0.154E+00    0.367E-01
DAV:   3    -0.286148941050E+02    0.83022E-03   -0.35012E-03 51388   0.875E-01    0.461E-02
DAV:   4    -0.286148604225E+02    0.33682E-04   -0.27588E-04 43832   0.227E-01    0.287E-02
DAV:   5    -0.286148395922E+02    0.20830E-04   -0.45691E-05 48408   0.132E-01    0.481E-03
DAV:   6    -0.286148386860E+02    0.90622E-06   -0.31077E-06 38240   0.209E-02    0.198E-03
DAV:   7    -0.286148377587E+02    0.92726E-06   -0.15818E-07 23640   0.617E-03    0.304E-04
DAV:   8    -0.286148378272E+02   -0.68508E-07   -0.44595E-08 20396   0.239E-03
   1 F= -.28614838E+02 E0= -.28614493E+02  d E =-.690301E-03

O, as DFT relaxed it:
C2/m; a 5.628, b 3.272, c 4.215, α 90.0, β 121.6, γ 90.0
O 4i 0.521 0.500 0.156
O–O contacts of 1.21 Å.

The relaxation of O on the coarser k-mesh, printed by the script:
step  energy/eV  volume/Å³  force/(eV/Å)  pressure/GPa  cycles
   1    -11.602     37.096        1.6861          -3.3      19
   2   -11.6032     36.359        1.6812        -3.323      12
   3   -11.6108     32.084        1.4125         -2.62      13
   4  -11.61164     31.813        1.3278         3.004      12
   5  -11.62405     36.474        0.3525        -0.935      14
   6  -11.62739     34.811        0.1658        -0.515      12
   7  -11.62689     31.366        0.0635          0.44      13
   8  -11.63092     33.064        0.2554        -0.515      13
   9  -11.63252     32.194          0.31        -0.506      11
  10  -11.63317      32.34        0.2846         0.635      12
  11  -11.63546     32.888        0.1296        -0.302      12
  12  -11.63578     32.996        0.1049        -0.259      11
  13  -11.63597     33.188        0.0408        -0.013      12
  14  -11.63599     33.132        0.0681        -0.212      12
  15  -11.63602     33.067        0.0033        -0.077      12

VASP's OSZICAR for O, on the final 13×12×9 k-mesh:
       N       E                     dE             d eps       ncg     rms          rms(c)
DAV:   1     0.924235187546E+02    0.92424E+02   -0.59968E+03 53452   0.733E+02
DAV:   2    -0.907791549631E+01   -0.10150E+03   -0.86574E+02 66642   0.289E+02
DAV:   3    -0.157691580353E+02   -0.66912E+01   -0.65895E+01 77135   0.691E+01
DAV:   4    -0.158821616989E+02   -0.11300E+00   -0.11291E+00 70098   0.115E+01
DAV:   5    -0.158847937027E+02   -0.26320E-02   -0.26316E-02 74327   0.192E+00
DAV:   6    -0.158848735420E+02   -0.79839E-04   -0.79832E-04 71868   0.349E-01    0.607E+00
DAV:   7    -0.115517171239E+02    0.43332E+01   -0.76151E-01 62070   0.124E+01    0.411E+00
DAV:   8    -0.116418191329E+02   -0.90102E-01   -0.29687E-01 72993   0.553E+00    0.193E+00
DAV:   9    -0.116138669820E+02    0.27952E-01   -0.87754E-02 82262   0.281E+00    0.983E-01
DAV:  10    -0.116348087841E+02   -0.20942E-01   -0.29323E-02 63256   0.196E+00    0.320E-01
DAV:  11    -0.116356508221E+02   -0.84204E-03   -0.21245E-03 70067   0.524E-01    0.127E-01
DAV:  12    -0.116357506184E+02   -0.99796E-04   -0.32597E-04 62289   0.226E-01    0.687E-02
DAV:  13    -0.116358714025E+02   -0.12078E-03   -0.10593E-04 60684   0.107E-01    0.123E-02
DAV:  14    -0.116358758479E+02   -0.44454E-05   -0.63748E-06 76452   0.201E-02    0.783E-03
DAV:  15    -0.116358775286E+02   -0.16807E-05   -0.58867E-06 61994   0.245E-02    0.395E-03
DAV:  16    -0.116358774535E+02    0.75158E-07   -0.82432E-07 63200   0.829E-03
   1 F= -.11635877E+02 E0= -.11635877E+02  d E =-.857000E-19  mag=     2.0000

The lowest states of the two searches for As2O5, in the potential:
group    atoms  Å³/atom  meV/atom
P212121     28    11.91       0.0
P212121     28    11.91       0.0
P43212      28    11.97       0.3
P43212      28    11.97       0.3
C2/c        14    11.16      29.7
C2/c        14    11.16      29.7
P-1         14    10.66      31.3
P-1         14    10.66      31.3
C2/c        28    11.15      43.2
C2/c        28    11.15      43.2
P1          28    11.87      46.9
P1          28    11.87      46.9

The lowest of them:
P212121; a 4.612, b 8.362, c 8.645, α 90.0, β 90.0, γ 90.0
As 4a 0.379 0.153 0.598
As 4a 0.388 0.532 0.216
O 4a 0.548 0.004 0.474
O 4a 0.715 0.223 0.252
O 4a 0.410 0.818 0.964
O 4a 0.648 0.113 0.750
O 4a 0.184 0.978 0.673
As has 4 or 6 O at 1.66–1.84 Å.

The lowest states of the two searches for ErAs3O8, in the potential:
group  atoms  Å³/atom  meV/atom
P1        24    13.53       0.0
P1        24    13.55       0.4
P1        48    13.91       2.6
P21       48    15.10       2.7
P21       48    15.08       3.8
P1        48    15.13       5.8
P-1       24    15.81       6.0
P21       24    15.25       6.2
P-1       24    14.04       7.0
P1        48    14.14      10.2
P1        48    14.14      11.3
P1        48    13.91      11.6

The lowest of them:
P1; a 6.473, b 7.081, c 7.094, α 90.3, β 92.6, γ 90.4
Er 0.225 0.236 0.746
Er 0.938 0.240 0.255
As 0.625 0.698 0.291
As 0.597 0.697 0.738
As 0.437 0.247 0.255
As 0.083 0.734 0.809
As 0.140 0.740 0.243
As 0.731 0.242 0.748
O 0.543 0.082 0.746
O 0.900 0.246 0.933
O 0.609 0.437 0.266
O 0.616 0.082 0.252
O 0.153 0.543 0.701
O 0.236 0.735 0.019
O 0.834 0.720 0.884
O 0.274 0.262 0.067
O 0.025 0.941 0.270
O 0.273 0.253 0.430
O 0.889 0.247 0.569
O 0.124 0.937 0.709
O 0.988 0.555 0.263
O 0.729 0.707 0.526
O 0.363 0.719 0.378
O 0.572 0.440 0.753
Er has 8 O at 2.20–2.66 Å; As has 3 or 4 O at 1.63–1.85 Å.

The lowest states of the two searches for ErAs3O7, in the potential:
group  atoms  Å³/atom  meV/atom
P21/c     44    13.03       0.0
P21/m     22    13.25       1.3
P-1       22    14.03      11.0
P1        22    13.34      11.4
P-1       22    14.78      14.2
P-1       22    14.71      16.6
P-1       22    13.73      17.4
P-1       22    13.73      17.4
P-1       44    13.14      18.0
P-1       22    13.47      18.8
P1        22    15.20      20.2
P1        22    14.61      21.9

The lowest of them:
P21/c; a 6.379, b 7.048, c 13.240, α 90.0, β 105.6, γ 90.0
Er 4e 0.649 0.747 0.484
As 4e 0.313 0.467 0.261
As 4e 0.739 0.977 0.744
As 4e 0.133 0.748 0.468
O 4e 0.022 0.725 0.568
O 4e 0.296 0.937 0.472
O 4e 0.693 0.426 0.546
O 4e 0.659 0.756 0.670
O 4e 0.521 0.911 0.328
O 4e 0.415 0.457 0.661
O 4e 0.907 0.760 0.366
Er has 9 O at 2.31–2.58 Å; As has 3 or 4 O at 1.67–1.86 Å.

The lowest states of the two searches for ErAs3O6, in the potential:
group  atoms  Å³/atom  meV/atom
P-1       20    15.51       0.0
P-1       20    15.76       0.2
P1        20    15.09       5.0
P1        20    15.23       6.0
P1        20    15.90       8.6
P1        20    16.39       8.6
P1        40    16.33       8.7
P-1       20    15.84       8.7
P-1       20    14.99      18.5
P1        20    15.45      19.0
P1        20    15.47      19.3
P1        20    15.16      20.6

The lowest of them:
P-1; a 6.095, b 6.344, c 9.379, α 106.3, β 94.1, γ 114.2
Er 2i 0.323 0.677 0.477
As 2i 0.094 0.475 0.800
As 2i 0.475 0.802 0.167
As 2i 0.133 0.074 0.229
O 2i 0.436 0.063 0.635
O 2i 0.795 0.464 0.825
O 2i 0.908 0.427 0.354
O 2i 0.672 0.028 0.879
O 2i 0.353 0.314 0.382
O 2i 0.048 0.843 0.321
Er has 7 O at 2.25–2.66 Å; As has 3 O at 1.72–1.84 Å.

The lowest states of the two searches for ErAs2O6, in the potential:
group  atoms  Å³/atom  meV/atom
P1        18    13.23       0.0
P1        36    12.95       2.2
P1        36    12.90       3.0
P1        36    13.10       6.8
P1        18    12.99       7.3
P1        18    13.13      11.2
P1        36    13.46      14.6
P1        36    13.46      14.6
P1        36    13.36      15.6
P1        54    13.35      16.4
P1        36    13.35      17.3
P1        54    13.46      17.9

The lowest of them:
P1; a 5.262, b 6.999, c 7.187, α 103.2, β 94.3, γ 110.3
Er 0.613 0.566 0.274
Er 0.467 0.372 0.740
As 0.057 0.828 0.987
As 0.952 0.240 0.037
As 0.807 0.156 0.429
As 0.262 0.772 0.583
O 0.243 0.425 0.015
O 0.638 0.901 0.332
O 0.049 0.682 0.743
O 0.460 0.626 0.571
O 0.422 0.031 0.669
O 0.741 0.652 0.994
O 0.618 0.308 0.439
O 0.666 0.286 0.027
O 0.056 0.691 0.370
O 0.019 0.239 0.637
O 0.043 0.234 0.272
O 0.911 0.001 0.895
Er has 7 O at 2.18–2.53 Å; As has 3 or 4 O at 1.64–1.85 Å.

The lowest states of the two searches for ErAs7O18, in the potential:
group  atoms  Å³/atom  meV/atom
P1        26    13.54       0.0
P1        52    13.51       4.6
P1        52    13.49       4.7
P1        52    13.70       5.1
P1        26    13.28       5.3
P1        26    13.65       5.4
P1        26    13.41       9.7
P1        26    15.20      10.4
P1        26    12.87      10.9
P1        52    15.15      11.6
P1        26    13.37      12.9
P1        26    13.37      13.8

The lowest of them:
P1; a 7.061, b 7.139, c 7.351, α 86.5, β 77.6, γ 76.6
Er 0.125 0.927 0.934
As 0.575 0.097 0.987
As 0.952 0.449 0.999
As 0.971 0.984 0.474
As 0.899 0.440 0.427
As 0.511 0.105 0.586
As 0.492 0.526 0.040
As 0.417 0.561 0.493
O 0.349 0.972 0.639
O 0.732 0.474 0.916
O 0.664 0.552 0.533
O 0.065 0.563 0.417
O 0.434 0.306 0.102
O 0.445 0.305 0.460
O 0.587 0.195 0.761
O 0.354 0.636 0.899
O 0.950 0.223 0.540
O 0.869 0.360 0.221
O 0.484 0.621 0.247
O 0.727 0.981 0.452
O 0.005 0.873 0.671
O 0.439 0.940 0.010
O 0.115 0.268 0.889
O 0.105 0.945 0.265
O 0.974 0.667 0.021
O 0.796 0.058 0.033
Er has 8 O at 2.27–2.45 Å; As has 3 or 4 O at 1.61–1.82 Å.

The lowest states of the two searches for ErAs4O11, in the potential:
group  atoms  Å³/atom  meV/atom
P1        32    13.30       0.0
P1        32    14.03       0.7
P1        32    13.87       1.8
P1        32    13.46       4.9
P1        32    13.86       6.8
P1        32    14.33       7.8
P1        32    13.20      10.2
P1        32    13.52      13.4
P1        32    13.79      19.6
P1        32    14.28      20.0
P1        32    14.36      20.2
P1        32    14.37      20.7

The lowest of them:
P1; a 7.052, b 7.064, c 9.239, α 68.1, β 89.3, γ 85.8
Er 0.692 0.436 0.825
Er 0.547 0.941 0.094
As 0.206 0.940 0.748
As 0.201 0.415 0.689
As 0.229 0.834 0.424
As 0.950 0.523 0.164
As 0.409 0.443 0.138
As 0.725 0.991 0.717
As 0.700 0.409 0.411
As 0.047 0.982 0.104
O 0.699 0.133 0.526
O 0.238 0.072 0.006
O 0.606 0.099 0.828
O 0.834 0.083 0.044
O 0.918 0.328 0.344
O 0.369 0.500 0.763
O 0.046 0.961 0.297
O 0.168 0.928 0.559
O 0.088 0.727 0.134
O 0.180 0.378 0.160
O 0.256 0.202 0.648
O 0.179 0.584 0.489
O 0.851 0.524 0.005
O 0.991 0.411 0.763
O 0.443 0.685 0.038
O 0.430 0.875 0.333
O 0.959 0.973 0.781
O 0.484 0.381 0.330
O 0.680 0.492 0.554
O 0.527 0.286 0.066
O 0.748 0.648 0.241
O 0.651 0.771 0.733
Er has 7 O at 2.19–2.48 Å; As has 3 to 5 O at 1.62–1.89 Å.

The lowest of them:
C2/c; a 12.435, b 5.107, c 14.488, α 90.0, β 105.8, γ 90.0
Er 8f 0.963 0.519 0.618
As 8f 0.655 0.456 0.543
As 8f 0.638 0.524 0.754
O 8f 0.608 0.643 0.626
O 4e 0.000 0.195 0.750
O 8f 0.423 0.819 0.471
O 8f 0.713 0.890 0.905
O 8f 0.126 0.117 0.440
O 8f 0.901 0.705 0.763
Er has 8 O at 2.21–2.62 Å; As has 3 or 4 O at 1.65–1.92 Å.
